# A search for spin spirals for CoBr2: Zn5Fe5Co5Br24O3

Its self-consistent runs, the preliminary ones and those for corrections included. Energies and band edges depend on the cutoff and k-points, and different programs and functionals share no zero. A gap that is reported also takes in k-points off these meshes
| Program | Functional | Cutoff (eV) | Cell | Å³/atom | k-points | Energy (eV) | Band edges on its mesh (eV) | Pressure (GPa) | Largest force (eV/Å) |
| --- | --- | --- | --- | --- | --- | --- | --- | --- | --- |
| Our DFT code | r2scan+rvv10 (spin) | 500 | Co2Br4 | 24.365 | 27 | −21430.97060 | 4.8116 6.3118 | −0.177 | 0.0025 |
| Our DFT code | r2scan+rvv10 (spin) | 500 | Co2Br4 | 24.365 | 50 | −21430.95020 | 5.0795 6.3581 | −0.140 | 0.0308 |
| Our DFT code | r2scan+rvv10 (spin) | 500 | Co4Br8 | 24.365 | 32 | −42861.91728 | 4.9519 6.3312 | −0.186 | 0.0374 |
| Our DFT code | r2scan+rvv10 (spin) | 500 | Co2Br4 | 24.365 | 52 | −21430.95274 | 5.0583 6.3586 | −0.154 | 0.0290 |
| Our DFT code | r2scan+rvv10 (spin) | 500 | Co4Br8 | 24.365 | 28 | −42861.93177 | 4.9358 6.3652 | −0.189 | 0.0366 |
| Our DFT code | r2scan+rvv10 (spin) | 500 | Co4Br8 | 24.365 | 30 | −42861.91949 | 4.9048 6.3404 | −0.194 | 0.0366 |
| Our DFT code | r2scan+rvv10 (spin) | 500 | Co4Br8 | 24.365 | 28 | −42861.93372 | 4.9283 6.3664 | −0.194 | 0.0329 |
| Our DFT code | r2scan+rvv10 (spin) | 500 | Co4Br8 | 24.365 | 25 | −42861.90292 | 5.0692 6.3627 | −0.147 | 0.0312 |
| Our DFT code | r2scan+rvv10 (spin) | 500 | Co2Br4 | 24.365 | 27 | −21430.96177 | 4.8271 6.2985 | −0.121 | 0.0092 |
| Our DFT code | r2scan+rvv10 (spin) | 500 | Co2Br4 | 24.365 | 50 | −21430.96173 | 4.8272 6.3112 | −0.121 | 0.0092 |
| Our DFT code | r2scan+rvv10 (spin) | 500 | Co4Br8 | 24.365 | 32 | −42861.92353 | 4.8229 6.2983 | −0.121 | 0.0092 |
| Our DFT code | r2scan+rvv10 (spin) | 500 | Co2Br4 | 24.365 | 52 | −21430.96175 | 4.8231 6.3041 | −0.121 | 0.0092 |
| Our DFT code | r2scan+rvv10 (spin) | 500 | Co4Br8 | 24.365 | 28 | −42861.92352 | 4.8232 6.3039 | −0.121 | 0.0092 |
| Our DFT code | r2scan+rvv10 (spin) | 500 | Co4Br8 | 24.365 | 30 | −42861.92349 | 4.8271 6.3033 | −0.121 | 0.0092 |
| Our DFT code | r2scan+rvv10 (spin) | 500 | Co4Br8 | 24.365 | 28 | −42861.92349 | 4.8231 6.3039 | −0.121 | 0.0092 |
| Our DFT code | r2scan+rvv10 (spin) | 500 | Co4Br8 | 24.365 | 25 | −42861.92346 | 4.8272 6.3111 | −0.121 | 0.0092 |
| Our DFT code | r2scan+rvv10 (spin) | 500 | Co3Br6 | 24.365 | 24 | −32146.43489 | 4.9465 6.2874 | −0.173 | 0.0384 |
| Our DFT code | r2scan+rvv10 (spin) | 500 | Co2Br4 | 24.365 | 28 | −21430.97061 | 4.8057 6.3118 | −0.177 | 0.0025 |
| Our DFT code | r2scan+rvv10 (non-collinear) | 500 | Co10Br20 | 24.365 | 14 | −107154.85345 | 4.8422 6.3315 |  |  |
| Our DFT code | r2scan+rvv10 (spin) | 500 | Co2Br4 | 24.365 | 61 | −21430.97059 | 4.8234 6.3145 | −0.177 | 0.0025 |

Further known sources of error: the PAW files or their frozen cores.
